# HSE06 under pressure for F1-1: Fe5Ni4O2F14

Its self-consistent runs, the preliminary ones and those for corrections included. Energies and band edges depend on the program, functional, cutoff and k-points. A gap that is reported also takes in k-points off these meshes
| Program | Functional | Cutoff (eV) | Cell | Å³/atom | k-points | Energy (eV) | Band edges on its mesh (eV) | Pressure (GPa) | Largest force (eV/Å) |
| --- | --- | --- | --- | --- | --- | --- | --- | --- | --- |
| Our DFT code | r2scan+rvv10 (spin) | 500 | Ni4Fe5O2F14 | 11.403 | 48 | −58277.24299 |  | −1.228 | 0.0006 |
| Our DFT code | r2scan+rvv10 (spin) | 500 | Ni4Fe5O2F14 | 11.518 | 48 | −58277.21574 |  | −2.218 | 0.0013 |
| Our DFT code | r2scan+rvv10 (spin) | 500 | Ni4Fe5O2F14 | 11.518 | 48 | −58277.20813 |  | −2.356 | 0.0008 |
| Our DFT code | r2scan+rvv10 (spin) | 500 | Ni4Fe5O2F14 | 11.518 | 48 | −58277.20007 |  | −2.394 | 0.0007 |
| Our DFT code | r2scan+rvv10 (spin) | 500 | Ni4Fe5O2F14 | 11.403 | 48 | −58277.23183 |  | −1.138 | 0.0016 |
| Our DFT code | r2scan+rvv10 (spin) | 500 | Ni4Fe5O2F14 | 11.290 | 48 | −58277.25342 |  | −0.161 | 0.0009 |
| Our DFT code | r2scan+rvv10 (spin) | 500 | Ni4Fe5O2F14 | 11.518 | 48 | −58277.21350 |  | −2.284 | 0.0015 |
| Our DFT code | hse06 (spin) | 500 | Ni4Fe5O2F14 | 11.403 | 13 | −58207.61244 | 8.1377 10.7371 |  |  |
| Our DFT code | r2scan+rvv10 (spin) | 500 | Ni4Fe5O2F14 | 11.290 | 48 | −58277.25342 |  |  |  |
| Our DFT code | r2scan+rvv10 (spin) | 500 | Ni4Fe5O2F14 | 11.403 | 48 | −58277.24299 |  |  |  |
| Our DFT code | r2scan+rvv10 (spin) | 500 | Ni4Fe5O2F14 | 11.518 | 48 | −58277.21350 |  |  |  |
| Our DFT code | hse06 (spin) | 500 | Ni4Fe5O2F14 | 11.290 | 13 | −58207.56190 | 8.2151 10.9759 |  |  |
| Our DFT code | hse06 (spin) | 500 | Ni4Fe5O2F14 | 11.403 | 13 | −58207.62190 | 8.0369 10.8331 |  |  |
| Our DFT code | hse06 (spin) | 500 | Ni4Fe5O2F14 | 11.518 | 13 | −58207.66246 | 7.8599 10.6905 |  |  |
